# A search for the full decomposition for S1: Ba2Ge3Br16

Its self-consistent runs, the preliminary ones and those for corrections included. Energies and band edges depend on the cutoff and k-points, and different programs and functionals share no zero
| Program | Functional | Cutoff (eV) | Cell | Å³/atom | k-points | Energy (eV) | Pressure (GPa) | Largest force (eV/Å) |
| --- | --- | --- | --- | --- | --- | --- | --- | --- |
| VASP | r2scan+rvv10 (spin) | 500 | Ba4Br8 | 34.482 | 6 | −244.60674 |  | 0.0300 |
| VASP | r2scan+rvv10 | 600 | Ba4Br8 | 33.642 | 6 | −244.63728 | 0.013 | 0.0061 |
| VASP | r2scan+rvv10 | 600 | Ba4Br8 | 33.642 | 16 | −244.64336 | 0.026 | 0.0075 |
| VASP | r2scan+rvv10 (spin) | 500 | Ge8Br32 | 37.024 | 2 | −552.25421 |  | 0.1219 |
| VASP | r2scan+rvv10 | 600 | Ge8Br32 | 33.612 | 2 | −552.56861 | −0.032 | 0.0029 |
| VASP | r2scan+rvv10 | 600 | Ge8Br32 | 33.612 | 4 | −552.57059 | −0.041 | 0.0062 |
| VASP | r2scan+rvv10 (spin) | 500 | Ba8Ge16 | 30.294 | 5 | −449.36043 |  | 0.1368 |
| VASP | r2scan+rvv10 | 600 | Ba8Ge16 | 29.834 | 5 | −449.42987 | −0.002 | 0.0104 |
| VASP | r2scan+rvv10 | 600 | Ba8Ge16 | 29.834 | 12 | −449.42213 | 2.637 | 0.0187 |
| VASP | r2scan+rvv10 | 600 | Ba8Ge16 | 30.044 | 12 | −449.42361 | 0.063 | 0.0070 |
| VASP | r2scan+rvv10 (spin) | 500 | Ba12Ge16 | 31.361 | 5 | −563.00677 |  | 0.2315 |
| VASP | r2scan+rvv10 | 600 | Ba12Ge16 | 31.033 | 5 | −563.14935 | 0.030 | 0.0356 |
| VASP | r2scan+rvv10 | 600 | Ba12Ge16 | 31.033 | 12 | −563.16343 | 0.007 | 0.0408 |
| VASP | r2scan+rvv10 | 600 | Ba12Ge16 | 31.033 | 18 | −563.16452 | 0.002 | 0.0418 |
| VASP | r2scan+rvv10 (spin) | 500 | Ba6Ge10 | 29.108 | 7 | −309.16654 |  | 0.3674 |
| VASP | r2scan+rvv10 | 600 | Ba6Ge10 | 28.555 | 10 | −309.27633 | −0.014 | 0.0142 |
| VASP | r2scan+rvv10 | 600 | Ba6Ge10 | 28.555 | 26 | −309.29729 | 0.204 | 0.0463 |
| VASP | r2scan+rvv10 (spin) | 500 | Ba2Ge2 | 33.081 | 12 | −84.58679 |  | 0.1118 |
| VASP | r2scan+rvv10 | 600 | Ba2Ge2 | 32.544 | 12 | −84.60111 | −0.014 | 0.0030 |
| VASP | r2scan+rvv10 | 600 | Ba2Ge2 | 32.544 | 36 | −84.56599 | −0.022 | 0.0399 |
| VASP | r2scan+rvv10 | 600 | Ba2Ge2 | 32.544 | 168 | −84.56393 | −0.032 | 0.0549 |
